# Phonons of Pb2O3 in DFT: Li2Pb3XeO9

Calculated with VASP (r²SCAN+rVV10) and phonopy.

## The displacements

| Run | Atom | Displacement (Å) | Energy above the undisplaced cell (meV) | Restoring force over displacement (eV/Å²) | Electronic steps |
| --- | --- | --- | --- | --- | --- |
| 1 | O 1 | −0.0088 −0.0111 −0.0141 | 1.18 | 5.596 | 10 |
| 2 | O 1 | 0.0088 −0.0111 0.0141 | 2.35 | 11.849 | 10 |
| 3 | O 1 | −0.0152 −0.0081 0.0103 | 1.09 | 5.908 | 10 |
| 4 | O 17 | −0.0088 −0.0111 −0.0141 | 1.75 | 8.365 | 10 |
| 5 | O 17 | 0.0088 −0.0111 0.0141 | 1.90 | 10.105 | 10 |
| 6 | O 17 | −0.0152 −0.0081 0.0103 | 1.66 | 7.912 | 10 |
| 7 | O 33 | −0.0088 −0.0111 −0.0141 | 1.61 | 8.547 | 10 |
| 8 | O 33 | 0.0088 −0.0111 0.0141 | 1.35 | 5.740 | 10 |
| 9 | O 33 | −0.0152 −0.0081 0.0103 | 2.40 | 12.821 | 10 |
| 10 | Pb 49 | −0.0088 −0.0111 −0.0141 | 3.86 | 19.463 | 10 |
| 11 | Pb 49 | 0.0088 −0.0111 0.0141 | 4.50 | 22.350 | 10 |
| 12 | Pb 49 | −0.0152 −0.0081 0.0103 | 3.21 | 15.677 | 10 |
| 13 | Pb 65 | −0.0088 −0.0111 −0.0141 | 1.51 | 7.026 | 10 |
| 14 | Pb 65 | 0.0088 −0.0111 0.0141 | 1.19 | 5.850 | 10 |
| 15 | Pb 65 | −0.0152 −0.0081 0.0103 | 1.10 | 5.358 | 10 |
| 16 | O 1 | 0.0088 0.0111 0.0141 | 1.09 | 5.520 | 10 |
| 17 | O 1 | −0.0088 0.0111 −0.0141 | 2.57 | 12.532 | 10 |
| 18 | O 1 | 0.0152 0.0081 −0.0103 | 1.35 | 6.062 | 11 |
| 19 | O 17 | 0.0088 0.0111 0.0141 | 1.65 | 8.370 | 10 |
| 20 | O 17 | −0.0088 0.0111 −0.0141 | 2.05 | 9.481 | 10 |
| 21 | O 17 | 0.0152 0.0081 −0.0103 | 1.62 | 8.300 | 10 |
| 22 | O 33 | 0.0088 0.0111 0.0141 | 1.84 | 8.453 | 10 |
| 23 | O 33 | −0.0088 0.0111 −0.0141 | 0.98 | 5.623 | 10 |
| 24 | O 33 | 0.0152 0.0081 −0.0103 | 2.76 | 12.783 | 10 |
| 25 | Pb 49 | 0.0088 0.0111 0.0141 | 3.93 | 19.230 | 10 |
| 26 | Pb 49 | −0.0088 0.0111 −0.0141 | 4.47 | 22.313 | 10 |
| 27 | Pb 49 | 0.0152 0.0081 −0.0103 | 3.10 | 15.675 | 10 |
| 28 | Pb 65 | 0.0088 0.0111 0.0141 | 1.42 | 7.318 | 11 |
| 29 | Pb 65 | −0.0088 0.0111 −0.0141 | 1.13 | 5.522 | 10 |
| 30 | Pb 65 | 0.0152 0.0081 −0.0103 | 1.05 | 5.191 | 10 |

## The run that the report quotes

```
DAV:   4    -0.214627653635E+04   -0.13802E-02   -0.78831E-02 11560   0.198E+00    0.398E-01
DAV:   5    -0.214627580894E+04    0.72740E-03   -0.10860E-02 13984   0.838E-01    0.689E-02
DAV:   6    -0.214627601370E+04   -0.20475E-03   -0.27859E-03 12848   0.246E-01    0.516E-02
DAV:   7    -0.214627600621E+04    0.74881E-05   -0.24588E-04 11712   0.861E-02    0.258E-02
DAV:   8    -0.214627599435E+04    0.11860E-04   -0.70376E-05 11872   0.307E-02    0.801E-03
DAV:   9    -0.214627598984E+04    0.45134E-05   -0.53867E-06  5544   0.192E-02    0.540E-03
DAV:  10    -0.214627599094E+04   -0.11080E-05   -0.31250E-06  4808   0.123E-02
   1 F= -.21462760E+04 E0= -.21462760E+04  d E =-.863092-102
```

```
  FREE ENERGIE OF THE ION-ELECTRON SYSTEM (eV)
  ---------------------------------------------------
  free  energy   TOTEN  =     -2146.27599094 eV

  energy  without entropy=    -2146.27599094  energy(sigma->0) =    -2146.27599094
 POSITION                                       TOTAL-FORCE (eV/Angst)
 -----------------------------------------------------------------------------------
    -10.90617     -7.76620      5.51786        -0.118774      0.051412     -0.079123
    -10.90617    -13.42313      5.51786        -0.001945     -0.001172      0.008894
     -3.34316     -7.76620      5.52026         0.002546      0.000184      0.004900
     -7.82748     -7.76620     -1.68436        -0.003287     -0.000595      0.006479
     -5.75919     -4.93774     -1.92154        -0.001522     -0.002931     -0.006289
     -1.27487     -4.93774      5.28307         0.003113     -0.002510     -0.009683
     -8.83788    -10.59467      5.28068         0.009900     -0.005128     -0.006364
     -8.83788     -4.93774      5.28068         0.000780      0.005138     -0.005156
      0.26447     -9.20459      1.68196         0.002090      0.005055     -0.010681
      0.26447     -3.54766      1.68196         0.011498     -0.011874      0.004648
     -7.29853     -9.20459      1.67957         0.002868      0.000890     -0.006723
     -2.81422     -9.20459      8.88418        -0.001747      0.000600     -0.005638
     -4.88251    -12.03305      9.12137        -0.007388      0.002196      0.005350
     -9.36682    -12.03305      1.91675        -0.003121     -0.000814      0.005952
     -1.80382     -6.37612      1.91915         0.004091      0.000298      0.008089
     -1.80382    -12.03305      1.91915        -0.002573      0.003183      0.007333
      0.94651     -6.16915      3.24205        -0.074129      0.044735     -0.053116
     -3.53780     -6.16915     -3.96256         0.006092     -0.005720      0.005940
     -6.61649     -6.16915      3.23966         0.009698      0.001060     -0.001991
     -6.61649    -11.82608      3.23966         0.004730     -0.003905      0.002211
    -10.04886     -8.99762      0.35666        -0.007146     -0.001399     -0.001406
     -5.56455     -8.99762      7.56128        -0.005054     -0.005570     -0.000254
     -2.48586     -8.99762      0.35906        -0.003717     -0.000430     -0.000398
     -2.48586     -3.34069      0.35906        -0.009032     -0.008107      0.009348
    -11.58821    -10.80164      3.95777        -0.004859     -0.001955     -0.005657
     -7.10389    -10.80164     11.16239        -0.001127      0.046574     -0.030163
     -4.02520    -10.80164      3.96017        -0.004926      0.002903     -0.001083
     -4.02520     -5.14471      3.96017        -0.003437      0.002876     -0.000901
     -0.59283     -7.97317      6.84316        -0.000443      0.005513      0.000305
     -5.07714     -7.97317     -0.36145         0.005279      0.001364      0.000757
     -8.15583     -7.97317      6.84077         0.010886      0.001472      0.007264
     -8.15583    -13.63010      6.84077         0.004172      0.005965      0.003601
     -3.17171     -3.21363     -2.59077        -0.008119      0.024295     -0.017971
     -3.17171     -8.87056     -2.59077        -0.011211     -0.007242     -0.009228
     -6.25040     -8.87056      4.61145        -0.011212      0.001613     -0.001724
    -10.73471     -8.87056     -2.59316        -0.014743      0.003284     -0.000661
      1.63236     -6.04210      6.19188         0.009446      0.016502     -0.019381
     -2.85195     -6.04210     -1.01273         0.012867     -0.002173      0.002832
     -5.93064     -6.04210      6.18949         0.015663      0.003765      0.001950
     -5.93064    -11.69903      6.18949         0.012461      0.003549      0.004567
     -7.46999    -13.75716      9.79060         0.014814      0.005107     -0.025774
     -7.46999     -8.10023      9.79060         0.013500     -0.009088      0.003992
     -4.39130     -8.10023      2.58838         0.015583     -0.002059      0.001138
      0.09302     -8.10023      9.79299         0.013388     -0.003987      0.003301
    -12.27405    -10.92869      1.00795        -0.014340      0.000020     -0.000778
     -7.78974    -10.92869      8.21256        -0.020877     -0.005471      0.014819
     -4.71105    -10.92869      1.01034        -0.016201     -0.002172      0.001030
     -4.71105     -5.27176      1.01034        -0.014488     -0.004826     -0.000747
      2.54342     -7.03500      4.43302         0.230965     -0.259417      0.283428
     -1.93210     -7.04609     -2.75746         0.001810      0.011537     -0.002405
     -5.01079     -7.04609      4.44476        -0.002308     -0.001182     -0.004428
     -5.01079    -12.70302      4.44476         0.002711     -0.002706     -0.005206
     -4.09156     -4.21763     -0.84604         0.010254      0.008364     -0.006040
     -4.09156     -9.87456     -0.84604        -0.000811     -0.008464      0.014034
     -7.17025     -9.87456      6.35618        -0.003618      0.004644     -0.006441
    -11.65456     -9.87456     -0.84843        -0.002270     -0.005357      0.000078
    -13.19391     -9.92470      2.75268        -0.003897     -0.007385      0.026365
     -8.70960     -9.92470      9.95729        -0.004935      0.092327     -0.040493
     -5.63091     -9.92470      2.75507        -0.001616      0.001803      0.002575
     -5.63091     -4.26777      2.75507        -0.000577     -0.000101      0.002841
     -6.55013    -12.75316      8.04587         0.012907     -0.003413     -0.015924
     -6.55013     -7.09623      8.04587         0.001019      0.002933     -0.006161
     -3.47144     -7.09623      0.84365         0.000226      0.002697     -0.005109
      1.01287     -7.09623      8.04826         0.009883     -0.002885     -0.015241
     -1.14229     -7.12438      4.63983        -0.020506     -0.007864      0.016883
     -5.62661     -7.12438     -2.56478        -0.001039      0.005007      0.000276
     -8.70530     -7.12438      4.63744        -0.029984     -0.011557      0.011107
     -8.70530    -12.78131      4.63744        -0.000407      0.005202     -0.000386
    -11.03875     -9.95285      6.16111        -0.012283      0.049269     -0.019347
    -11.03875    -15.60978      6.16111         0.003952     -0.005109      0.014310
     -3.47574     -9.95285      6.16350         0.001999      0.000783     -0.001421
     -7.96006     -9.95285     -1.04111         0.000297      0.002030     -0.000823
     -9.49940     -9.84641      2.56000         0.000620     -0.002008      0.004260
     -5.01509     -9.84641      9.76461         0.011655      0.001755     -0.006602
     -1.93640     -9.84641      2.56239        -0.000075     -0.004767     -0.000229
     -1.93640     -4.18948      2.56239        -0.006681      0.002490     -0.006173
      0.39705     -7.01794      1.03872        -0.013556     -0.012895     -0.031670
      0.39705     -1.36101      1.03872        -0.005669     -0.001957     -0.017633
     -7.16595     -7.01794      1.03633         0.001065     -0.002524      0.001455
     -2.68164     -7.01794      8.24094         0.000825     -0.001674      0.000311
 -----------------------------------------------------------------------------------
    total drift:                               -0.000453      0.000159      0.000116
```

## Frequencies at the wave vectors that the supercell holds, in THz

(0.000, 0.500, 0.500): 1.18 1.18 1.28 1.28 1.63 1.63 2.12 2.12 2.29 2.29 2.39 2.39 2.52 2.52 2.89 2.89 3.03 3.03 3.63 3.63 3.90 3.90 4.85 4.85 5.68 5.68 5.76 5.76 6.11 6.11 6.70 6.70 7.96 7.96 8.30 8.30 9.07 9.07 10.23 10.23 10.69 10.69 11.14 11.14 11.84 11.84 12.42 12.42 13.28 13.28 13.82 13.82 14.44 14.44 14.82 14.82 15.67 15.67 16.89 16.89

(0.500, 0.500, 0.000): 1.25 1.25 1.52 1.52 1.63 1.63 1.78 1.78 2.10 2.10 2.17 2.17 2.52 2.52 2.76 2.76 3.09 3.09 3.51 3.51 3.99 3.99 4.78 4.78 5.16 5.16 5.97 5.97 6.14 6.14 6.65 6.65 8.25 8.25 8.30 8.30 9.43 9.43 9.70 9.70 10.35 10.35 10.88 10.88 12.02 12.02 12.92 12.92 13.20 13.20 13.63 13.63 14.04 14.04 15.26 15.26 16.13 16.13 16.82 16.82

(0.500, 0.000, 0.500): 1.36 1.36 1.42 1.42 1.54 1.54 1.72 1.72 1.94 1.94 2.09 2.09 2.61 2.61 2.73 2.73 3.08 3.08 3.50 3.50 4.54 4.54 4.59 4.59 5.03 5.03 5.51 5.51 6.30 6.30 6.90 6.90 7.93 7.93 8.13 8.13 9.63 9.63 10.17 10.17 10.53 10.53 11.39 11.39 12.26 12.26 12.30 12.30 13.21 13.21 13.29 13.29 14.56 14.56 14.89 14.89 16.06 16.06 16.87 16.87
